# The study of a defect in HSE06 for S2: Ca2Hf3Se8S24

Its self-consistent runs, the preliminary ones and those for corrections included. Energies and band edges depend on the cutoff and k-points, and different programs and functionals share no zero. A gap that is reported also takes in k-points off these meshes
| Program | Functional | Cutoff (eV) | Cell | Å³/atom | k-points | Energy (eV) | Band edges on its mesh (eV) | Pressure (GPa) | Largest force (eV/Å) |
| --- | --- | --- | --- | --- | --- | --- | --- | --- | --- |
| Our DFT code | r2scan+rvv10 | 500 | Ca2Hf3Se8S24 | 25.094 | 7 | −116395.49609 | 5.4649 6.9111 | 0.072 | 0.0532 |
| Our DFT code | r2scan+rvv10 | 500 | Ca2Hf3Se8S24 | 25.112 | 7 | −116395.49769 | 5.4595 6.8998 | −0.000 | 0.0020 |
| Our DFT code | r2scan+rvv10 | 500 | Ca2Hf3Se8S24 | 25.112 | 26 | −116395.49760 | 5.4596 6.8741 | −0.000 | 0.0023 |
| Our DFT code | r2scan (the frozen core as stored) | 500 | Ca2Hf3Se8S24 | 25.112 | 7 | −116429.51710 | 5.4708 6.9139 | 0.707 | 0.0761 |
| Our DFT code | r2scan (the frozen core as stored) | 500 | Ca2Hf3Se8S24 | 25.112 | 26 | −116429.51702 | 5.4707 6.8890 | 0.707 | 0.0770 |
| Our DFT code | r2scan (the frozen core as stored) | 500 | Ca2Hf3Se8S24 | 25.112 | 26 | −116429.51702 | 5.4707 6.8890 |  |  |
| Our DFT code | hse06 (the frozen core as stored) | 500 | Ca2Hf3Se8S24 | 25.112 | 3 | −116245.49939 | 5.1125 7.2515 |  |  |
| Our DFT code | r2scan (the frozen core as stored) | 500 | Ca2Hf3Se8S24 | 25.112 | 14 | −116429.51689 | 5.4696 6.8890 | 0.707 | 0.0774 |
| VASP | r2scan | 330 | Ca2Hf3Se8S24 | 25.112 | 14 | −479.04320 |  | 0.337 | 0.2029 |
| VASP | r2scan+rvv10 | 330 | Ca2Hf3Se8S24 | 25.112 | 14 | −473.21722 |  | −0.315 | 0.1405 |
| Our DFT code | r2scan | 500 | Ca2Hf3Se8S24 | 25.112 | 7 | −116429.55412 | 5.4759 6.9213 | 0.741 | 0.0648 |
| Our DFT code | r2scan | 500 | Ca2Hf3Se8S24 | 25.112 | 26 | −116429.55405 | 5.4757 6.8964 | 0.741 | 0.0657 |
| Our DFT code | r2scan | 500 | Ca2Hf3Se8S24 | 25.112 | 7 | −116429.55412 | 5.4759 6.9213 |  |  |
| Our DFT code | r2scan | 500 | Ca2Hf3Se8S24 | 25.112 | 18 | −116429.55402 | 5.4776 6.9210 |  |  |

Its other runs
| Program | Run | Functional | Cutoff or basis | Atoms | k-mesh | Charge | Energy (eV) | Levels round the gap (eV) |
| --- | --- | --- | --- | --- | --- | --- | --- | --- |
| VASP | supercell | pbesol | 300 eV | 74 | one point |  | −383.66908 | 2.559 2.573 3.968 4.038 |
| VASP | supercell | pbesol | 300 eV | 73 | one point | +2 | −384.15291 | 2.549 2.599 3.148 3.863 |
| VASP | supercell | pbesol | 300 eV | 73 | one point | +2 | −383.99765 | 2.511 2.578 2.929 3.864 |
| VASP | supercell | pbesol | 300 eV | 73 | one point | +2 | −384.34764 | 2.541 2.582 2.949 3.866 |
| VASP | supercell | pbesol | 300 eV | 73 | one point | +2 | −384.15356 | 2.546 2.595 3.145 3.865 |
| VASP | supercell | pbesol | 300 eV | 73 | one point | +4 | −389.83834 | 2.460 2.524 3.198 3.348 |
| VASP | supercell | pbesol | 300 eV | 73 | one point | +4 | −389.83624 | 2.461 2.523 3.211 3.353 |
| VASP | supercell | pbesol | 300 eV | 73 | one point |  | −378.59662 | 2.491 2.673 3.796 3.851 |
| VASP | supercell | pbesol | 300 eV | 73 | one point |  | −378.60052 | 2.492 2.660 3.796 3.847 |
| VASP | supercell | pbesol | 300 eV | 73 | one point | +1 | −381.25501 | 2.514 2.718 3.850 3.906; 2.499 2.553 2.925 3.853 |
| VASP | supercell | pbesol | 300 eV | 73 | one point | +1 | −381.28353 | 2.506 2.547 3.808 3.897; 2.490 2.533 2.715 3.813 |
| VASP | supercell | pbesol | 300 eV | 73 | one point | +1 | −381.25472 | 2.518 2.712 3.853 3.906; 2.503 2.555 2.918 3.856 |
| VASP | supercell | pbesol | 300 eV | 73 | one point | +3 | −386.90609 | 2.471 2.730 3.261 3.887; 2.429 2.481 2.983 3.262 |
| VASP | supercell | pbesol | 300 eV | 73 | one point | +3 | −386.90453 | 2.469 2.733 3.249 3.890; 2.429 2.479 2.986 3.250 |
| VASP | supercell | r2scan+rvv10 | 330 eV | 74 | one point |  | −946.40867 | 2.451 2.479 4.003 4.070 |
| VASP | supercell | r2scan+rvv10 | 330 eV | 73 | one point | +2 | −942.83056 | 2.424 2.493 2.880 3.912 |
| VASP | supercell | r2scan+rvv10 | 330 eV | 73 | one point |  | −937.78116 | 2.386 2.495 3.831 3.899 |
| VASP | supercell | r2scan+rvv10 | 330 eV | 73 | one point | +1 | −940.28454 | 2.341 2.425 3.855 3.971; 2.345 2.427 2.601 3.860 |
| VASP | supercell | r2scan+rvv10 | 330 eV | 73 | one point | +3 | −945.45987 | 2.311 2.485 3.013 3.943; 2.297 2.334 2.926 3.017 |
